# Phonons of KMgH3 in DFT: KRb4Mg9Au4H27

Calculated with VASP (r²SCAN+rVV10) and phonopy.

## The displacements

| Run | Atom | Displacement (Å) | Energy above the undisplaced cell (meV) | Restoring force over displacement (eV/Å²) | Electronic steps |
| --- | --- | --- | --- | --- | --- |
| 1 | H 1 | 0.0141 0.0141 0.0000 | 0.71 | 3.682 | 8 |
| 2 | Mg 49 | 0.0141 0.0141 0.0000 | 1.32 | 6.733 | 8 |
| 3 | K 65 | 0.0141 0.0141 0.0000 | 0.58 | 2.993 | 8 |
| 4 | H 1 | −0.0141 −0.0141 0.0000 | 0.71 | 3.681 | 8 |
| 5 | Mg 49 | −0.0141 −0.0141 0.0000 | 1.32 | 6.732 | 8 |
| 6 | K 65 | −0.0141 −0.0141 0.0000 | 0.57 | 3.003 | 8 |

## The run that the report quotes

```
DAV:   2    -0.387885665606E+03   -0.16438E-01   -0.36779E-01   592   0.230E+00    0.119E+00
DAV:   3    -0.387875362421E+03    0.10303E-01   -0.46027E-02   544   0.499E-01    0.294E-01
DAV:   4    -0.387876136584E+03   -0.77416E-03   -0.40989E-03   552   0.205E-01    0.299E-01
DAV:   5    -0.387876194911E+03   -0.58327E-04   -0.96824E-05   504   0.250E-02    0.365E-01
DAV:   6    -0.387876295461E+03   -0.10055E-03   -0.41150E-04   496   0.699E-02    0.217E-01
DAV:   7    -0.387876292970E+03    0.24914E-05   -0.33341E-05   496   0.214E-02    0.198E-01
DAV:   8    -0.387876291639E+03    0.13306E-05   -0.19789E-06   288   0.674E-03
   1 F= -.38787629E+03 E0= -.38787629E+03  d E =-.120764E-22
```

```
  FREE ENERGIE OF THE ION-ELECTRON SYSTEM (eV)
  ---------------------------------------------------
  free  energy   TOTEN  =      -387.87629164 eV

  energy  without entropy=     -387.87629164  energy(sigma->0) =     -387.87629164
 POSITION                                       TOTAL-FORCE (eV/Angst)
 -----------------------------------------------------------------------------------
      7.94443     -5.95832      0.00000         0.008853      0.020183     -0.000000
      3.97221      1.98611      0.00000        -0.003061     -0.003043     -0.000000
      7.94443      1.98611      0.00000        -0.000342     -0.001306     -0.000000
     11.91664      1.98611      0.00000        -0.001373      0.003359     -0.000000
      7.94443     -1.98611      0.00000        -0.000373     -0.001310     -0.000000
     11.91664     -1.98611      0.00000        -0.003055     -0.003075     -0.000000
      7.94443      5.95832      0.00000         0.008949      0.018077     -0.000000
      3.97221     -1.98611      0.00000        -0.001369      0.003333     -0.000000
     15.88886      1.98611      3.97221         0.000271      0.000148     -0.000843
     11.91664     -5.95832      3.97221        -0.000333     -0.000033     -0.000954
      7.94443      1.98611      3.97221         0.000271      0.000148      0.000843
     11.91664      1.98611      3.97221        -0.000333     -0.000033      0.000954
      7.94443     -1.98611      3.97221         0.000271      0.000139     -0.000844
     11.91664     -1.98611      3.97221        -0.000307     -0.000017      0.000950
     15.88886     -1.98611      3.97221         0.000271      0.000139      0.000844
     11.91664      5.95832      3.97221        -0.000307     -0.000017     -0.000950
     15.88886     -0.00000      1.98611         0.008901      0.008901     -0.000212
      3.97221      0.00000      1.98611        -0.002212      0.000273     -0.003187
      7.94443     -0.00000      1.98611        -0.000357     -0.000357      0.000006
     11.91664      0.00000      1.98611        -0.002211      0.000270      0.003211
      7.94443     -3.97221      1.98611         0.000273     -0.002212     -0.003187
     11.91664     -3.97221      1.98611        -0.001276     -0.001276      0.000003
      7.94443      3.97221      1.98611         0.000270     -0.002211      0.003211
     11.91664      3.97221      1.98611         0.000630      0.000630      0.000003
     15.88886      0.00000      5.95832        -0.000357     -0.000357     -0.000006
     19.86107     -0.00000      5.95832        -0.002211      0.000270     -0.003211
      7.94443      0.00000      5.95832         0.008901      0.008901      0.000212
     11.91664     -0.00000      5.95832        -0.002212      0.000273      0.003187
     15.88886      3.97221      5.95832         0.000270     -0.002211     -0.003211
     11.91664     -3.97221      5.95832         0.000630      0.000630     -0.000003
     15.88886     -3.97221      5.95832         0.000273     -0.002212      0.003187
     11.91664      3.97221      5.95832        -0.001276     -0.001276     -0.000003
      1.98611      0.00000      0.00000         0.020183      0.008853     -0.000000
      5.95832     -0.00000      0.00000        -0.001310     -0.000373     -0.000000
      9.93053      0.00000      0.00000        -0.001306     -0.000342     -0.000000
     13.90275     -0.00000      0.00000         0.018077      0.008949     -0.000000
      9.93053     -3.97221      0.00000        -0.003043     -0.003061     -0.000000
      5.95832      3.97221      0.00000        -0.003075     -0.003055     -0.000000
      9.93053      3.97221      0.00000         0.003359     -0.001373     -0.000000
      5.95832     -3.97221      0.00000         0.003333     -0.001369     -0.000000
     17.87496     -0.00000      3.97221         0.000148      0.000271     -0.000843
      5.95832      0.00000      3.97221         0.000139      0.000271     -0.000844
      9.93053     -0.00000      3.97221         0.000148      0.000271      0.000843
     13.90275      0.00000      3.97221         0.000139      0.000271      0.000844
      9.93053     -3.97221      3.97221        -0.000033     -0.000333     -0.000954
     13.90275     -3.97221      3.97221        -0.000017     -0.000307      0.000950
      9.93053      3.97221      3.97221        -0.000033     -0.000333      0.000954
     13.90275      3.97221      3.97221        -0.000017     -0.000307     -0.000950
      0.01414      0.01414      0.00000        -0.095217     -0.095217     -0.000000
      3.97221      0.00000      0.00000         0.010654      0.000240     -0.000000
      7.94443      0.00000      0.00000         0.001733      0.001733     -0.000000
     11.91664     -0.00000      0.00000         0.010675      0.000252     -0.000000
      7.94443     -3.97221      0.00000         0.000240      0.010654     -0.000000
      3.97221      3.97221      0.00000         0.004496      0.004496     -0.000000
      7.94443      3.97221      0.00000         0.000252      0.010675     -0.000000
      3.97221     -3.97221      0.00000        -0.004376     -0.004376     -0.000000
     15.88886     -0.00000      3.97221         0.000236      0.000236     -0.000011
      3.97221      0.00000      3.97221         0.000073     -0.000606      0.004436
      7.94443      0.00000      3.97221         0.000236      0.000236      0.000011
     11.91664      0.00000      3.97221         0.000073     -0.000606     -0.004436
      7.94443     -3.97221      3.97221        -0.000606      0.000073      0.004436
     11.91664     -3.97221      3.97221         0.000557      0.000557      0.000006
      7.94443      3.97221      3.97221        -0.000606      0.000073     -0.004436
     11.91664      3.97221      3.97221         0.000557      0.000557     -0.000006
      9.93053     -5.95832      1.98611         0.007020      0.007020      0.010621
      5.95832      1.98611      1.98611         0.001142      0.001409     -0.000401
      9.93053      1.98611      1.98611         0.000137      0.000137     -0.000729
     13.90275      1.98611      1.98611        -0.003597     -0.003881     -0.000147
      9.93053     -1.98611      1.98611         0.001409      0.001142     -0.000401
     13.90275     -1.98611      1.98611         0.006579      0.006579     -0.010870
      9.93053      5.95832      1.98611        -0.003881     -0.003597     -0.000147
      5.95832     -1.98611      1.98611         0.000321      0.000321      0.000936
     17.87496      1.98611      5.95832         0.000137      0.000137      0.000729
     13.90275     -5.95832      5.95832        -0.003597     -0.003881      0.000147
      9.93053      1.98611      5.95832         0.007020      0.007020     -0.010621
     13.90275      1.98611      5.95832         0.001142      0.001409      0.000401
      9.93053     -1.98611      5.95832        -0.003881     -0.003597      0.000147
     13.90275     -1.98611      5.95832         0.000321      0.000321     -0.000936
     17.87496     -1.98611      5.95832         0.001409      0.001142      0.000401
     13.90275      5.95832      5.95832         0.006579      0.006579      0.010870
 -----------------------------------------------------------------------------------
    total drift:                                0.002095      0.002097      0.000002
```

## Frequencies at the wave vectors that the supercell holds, in THz

(0.250, −0.250, 0.250): 3.65 3.65 4.07 7.05 7.05 7.51 16.95 18.10 18.10 23.76 23.76 27.38 34.06 34.06 42.20

(0.500, 0.500, 0.000): 3.85 3.85 3.86 6.41 8.51 8.51 13.69 21.65 21.65 23.16 23.16 27.42 29.29 36.04 42.20

(0.000, 0.000, 0.500): 3.92 3.92 4.92 5.60 5.60 7.43 20.01 20.01 20.86 20.86 21.33 27.89 36.41 36.41 40.01

(0.500, 0.500, 0.500): 4.53 4.53 4.53 9.18 9.18 9.18 12.39 12.39 12.39 26.38 26.38 26.38 30.29 30.29 43.79

Further known sources of error: the mesh of k-points or wave vectors.
